# A search for the whole electrode reaction for S8: Bi3SbW3I32

Its self-consistent runs, the preliminary ones and those for corrections included. Energies and band edges depend on the cutoff and k-points, and different programs and functionals share no zero
| Program | Functional | Cutoff (eV) | Cell | Å³/atom | k-points | Energy (eV) | Pressure (GPa) | Largest force (eV/Å) |
| --- | --- | --- | --- | --- | --- | --- | --- | --- |
| VASP | r2scan+rvv10 (spin) | 500 | Bi2I6 | 45.795 | 4 | −265.84013 |  | 0.0182 |
| VASP | r2scan+rvv10 | 600 | Bi2I6 | 43.765 | 4 | −265.86075 | 0.008 | 0.0014 |
| VASP | r2scan+rvv10 | 600 | Bi2I6 | 43.765 | 14 | −265.89351 | −0.075 | 0.0203 |
| VASP | r2scan+rvv10 (spin) | 500 | Sb2I6 | 43.775 | 4 | −199.60523 |  | 0.0368 |
| VASP | r2scan+rvv10 | 600 | Sb2I6 | 41.513 | 4 | −199.65513 | −0.008 | 0.0023 |
| VASP | r2scan+rvv10 | 600 | Sb2I6 | 41.513 | 14 | −199.65656 | −0.012 | 0.0052 |
| VASP | r2scan+rvv10 (spin) | 500 | I28W12 | 39.461 | 3 | −1326.93470 |  | 0.1435 |
| VASP | r2scan+rvv10 | 600 | I28W12 | 35.588 | 2 | −1327.48068 | 0.031 | 0.0164 |
| VASP | r2scan+rvv10 | 600 | I28W12 | 35.570 | 3 | −1327.52209 | 0.028 | 0.0330 |
| VASP | r2scan+rvv10 (spin) | 500 | I28W12 | 35.570 | 3 | −1327.39519 |  | 0.0319 |
| VASP | r2scan+rvv10 | 500 | I28W12 | 35.570 | 3 | −1327.39520 |  | 0.0326 |
| VASP | r2scan+rvv10 | 600 | I28W12 | 35.570 | 8 | −1327.53873 | 0.008 | 0.0524 |
| VASP | r2scan+rvv10 (spin) | 500 | Li3Bi1 | 18.722 | 8 | −72.46453 |  | 0.0000 |
| VASP | r2scan+rvv10 | 600 | Li3Bi1 | 18.635 | 8 | −72.48126 | −0.002 | 0.0000 |
| VASP | r2scan+rvv10 | 600 | Li3Bi1 | 18.635 | 20 | −72.55106 | −0.133 | 0.0000 |
| VASP | r2scan+rvv10 (spin) | 500 | Li1I1 | 26.575 | 10 | −31.13830 |  | 0.0000 |
| VASP | r2scan+rvv10 | 600 | Li1I1 | 26.802 | 8 | −31.13117 | −0.007 | 0.0000 |
| VASP | r2scan+rvv10 | 600 | Li1I1 | 26.802 | 20 | −31.14551 | −0.154 | 0.0000 |
| VASP | r2scan+rvv10 (spin) | 500 | Li6Sb2 | 19.622 | 8 | −80.78822 |  | 0.0083 |
| VASP | r2scan+rvv10 | 600 | Li6Sb2 | 19.626 | 8 | −80.82006 | −0.002 | 0.0026 |
| VASP | r2scan+rvv10 | 600 | Li6Sb2 | 19.626 | 24 | −80.86801 | −0.195 | 0.0036 |
| VASP | r2scan+rvv10 (spin) | 500 | W1 | 15.936 | 20 | −53.06395 |  | 0.0000 |
| VASP | r2scan+rvv10 | 600 | W1 | 15.806 | 56 | −53.12511 | 0.123 | 0.0000 |
| VASP | r2scan+rvv10 (spin) | 500 | W1 | 15.806 | 104 | −53.12903 |  | 0.0000 |
| VASP | r2scan+rvv10 | 500 | W1 | 15.806 | 104 | −53.12903 |  | 0.0000 |
| VASP | r2scan+rvv10 | 600 | W1 | 15.806 | 220 | −53.14723 | −0.323 | 0.0000 |
